# More states and competing phases in DFT: Si3SnGeO9

DFT here is VASP in r²SCAN+rVV10.

SiO2, as DFT relaxed it:
P3221; a 4.863, b 4.863, c 5.373, α 90.0, β 90.0, γ 120.0
Si 3a 0.000 0.464 0.333
O 6c 0.132 0.722 0.556
Si has 4 O at 1.61–1.62 Å.

The relaxation of SiO2 on the coarser k-mesh, printed by the script:
step  energy/eV  volume/Å³  force/(eV/Å)  pressure/GPa  cycles
   1  -88.07695    113.867        0.0463        -0.839       9
   2  -88.09082    111.604        0.0394        -0.393      10
   3  -88.09409    109.808         0.026        -0.094      11
   4  -88.09419    110.044        0.0043         0.047      11

VASP's OSZICAR for SiO2, on the final 6×6×4 k-mesh:
       N       E                     dE             d eps       ncg     rms          rms(c)
DAV:   1    -0.881261373172E+02   -0.88126E+02   -0.13329E+00  2960   0.824E+00    0.309E+00
DAV:   2    -0.880983415872E+02    0.27796E-01   -0.99596E-02  3472   0.250E+00    0.250E+00
DAV:   3    -0.880947841056E+02    0.35575E-02   -0.27158E-02  3616   0.875E-01    0.635E-01
DAV:   4    -0.880943534886E+02    0.43062E-03   -0.31748E-03  3808   0.584E-01    0.208E-01
DAV:   5    -0.880942916409E+02    0.61848E-04   -0.31457E-04  3312   0.106E-01    0.732E-02
DAV:   6    -0.880943039168E+02   -0.12276E-04   -0.28413E-05  3408   0.326E-02    0.492E-02
DAV:   7    -0.880943063350E+02   -0.24181E-05   -0.53709E-06  2640   0.245E-02
   1 F= -.88094306E+02 E0= -.88094306E+02  d E =-.463301E-27

Ge, as DFT relaxed it:
Fd-3m (origin choice 1); a 5.656, b 5.656, c 5.656, α 90.0, β 90.0, γ 90.0
Ge 8b 0.000 0.000 0.500
Ge has 4 neighbours at 2.45 Å.

The relaxation of Ge on the coarser k-mesh, printed by the script:
step  energy/eV  volume/Å³  force/(eV/Å)  pressure/GPa  cycles
   1  -26.87839     45.948             0        -1.118       7
   2  -26.88089     45.035             0         0.354      12
   3  -26.88108     45.223             0         0.043      13

VASP's OSZICAR for Ge, on the final 10×10×10 k-mesh:
       N       E                     dE             d eps       ncg     rms          rms(c)
DAV:   1    -0.268975502895E+02   -0.26898E+02   -0.48064E-01  3376   0.967E+00    0.520E-01
DAV:   2    -0.268963148307E+02    0.12355E-02   -0.54765E-02  5040   0.352E+00    0.681E-01
DAV:   3    -0.268965309774E+02   -0.21615E-03   -0.89378E-04  4512   0.366E-01    0.558E-01
DAV:   4    -0.268970326021E+02   -0.50162E-03   -0.80671E-04  4128   0.478E-01    0.429E-02
DAV:   5    -0.268970295863E+02    0.30157E-05   -0.36679E-05  4640   0.633E-02    0.438E-03
DAV:   6    -0.268970273538E+02    0.22325E-05   -0.39241E-06  4816   0.232E-02    0.549E-03
DAV:   7    -0.268970274598E+02   -0.10599E-06   -0.49656E-08  2528   0.155E-03
   1 F= -.26897027E+02 E0= -.26897026E+02  d E =-.333023E-05

Sn7Ge, as DFT relaxed it:
P-43m; a 6.436, b 6.436, c 6.436, α 90.0, β 90.0, γ 90.0
Sn 4e 0.242 0.242 0.242
Sn 3c 0.000 0.500 0.500
Ge 1a 0.000 0.000 0.000
Sn has 4 neighbours at 2.69–2.82 Å; Ge has 4 neighbours at 2.69 Å.

The relaxation of Sn7Ge on the coarser k-mesh, printed by the script:
step   energy/eV  volume/Å³  force/(eV/Å)  pressure/GPa  cycles
   1  -183.36832     271.39        0.0087        -0.784       9
   2  -183.38031    265.998        0.0123         0.123      12
   3  -183.38052    266.584        0.0034        -0.032      14

VASP's OSZICAR for Sn7Ge, on the final 5×5×5 k-mesh:
       N       E                     dE             d eps       ncg     rms          rms(c)
DAV:   1    -0.183336884586E+03   -0.18334E+03   -0.30156E+00  2504   0.494E+01    0.135E+00
DAV:   2    -0.183363763703E+03   -0.26879E-01   -0.57979E-01  2664   0.258E+01    0.985E-01
DAV:   3    -0.183383756257E+03   -0.19993E-01   -0.11087E-01  2808   0.552E+00    0.918E-01
DAV:   4    -0.183392563667E+03   -0.88074E-02   -0.18044E-02  2800   0.207E+00    0.584E-01
DAV:   5    -0.183396768860E+03   -0.42052E-02   -0.11240E-02  2744   0.127E+00    0.909E-02
DAV:   6    -0.183396632352E+03    0.13651E-03   -0.16858E-03  2872   0.816E-01    0.268E-02
DAV:   7    -0.183396638665E+03   -0.63124E-05   -0.20374E-04  2744   0.207E-01    0.239E-02
DAV:   8    -0.183396613696E+03    0.24969E-04   -0.33748E-05  1472   0.117E-01    0.204E-02
DAV:   9    -0.183396589345E+03    0.24350E-04   -0.94110E-06  1216   0.938E-02    0.129E-02
DAV:  10    -0.183396572463E+03    0.16883E-04   -0.33952E-06  1072   0.116E-01    0.349E-03
DAV:  11    -0.183396568301E+03    0.41622E-05   -0.26791E-06  1000   0.371E-02    0.168E-03
DAV:  12    -0.183396568557E+03   -0.25637E-06   -0.18592E-06   960   0.597E-02
   1 F= -.18339657E+03 E0= -.18339456E+03  d E =-.401709E-02
